# Excerpts of the DFT runs: KRbV3AgO9

Calculated with VASP (r²SCAN+rVV10).

The nominal charges in KRbV3AgO9 are K +1, Rb +1, V +5, Ag +1 and O -2.

VASP, the last line of OSZICAR for every state that had DFT:
polymorph F1, state F1-1, 60 atoms: 1 F= -.70905335E+03 E0= -.70905335E+03  d E =-.297437E-27
    E0 / atoms = -709.05335 / 60 = -11.81756 eV
polymorph F1, state F1-3, 60 atoms: 1 F= -.70896219E+03 E0= -.70896219E+03  d E =-.155880E-24
    E0 / atoms = -708.96219 / 60 = -11.81604 eV
polymorph F1, state F1-11, 60 atoms: 1 F= -.70889939E+03 E0= -.70889939E+03  d E =-.289130E-34
    E0 / atoms = -708.89939 / 60 = -11.81499 eV
polymorph F1, state F1-28, 60 atoms: 1 F= -.70874462E+03 E0= -.70874462E+03  d E =-.278740E-24
    E0 / atoms = -708.74462 / 60 = -11.81241 eV
polymorph F3, state F3-1, 60 atoms: 1 F= -.70824004E+03 E0= -.70824004E+03  d E =-.299488E-22
    E0 / atoms = -708.24004 / 60 = -11.80400 eV
polymorph S516, state S507, 60 atoms: 1 F= -.70811129E+03 E0= -.70811129E+03  d E =-.794955E-13
    E0 / atoms = -708.11129 / 60 = -11.80185 eV
polymorph F3, state F3-38, 60 atoms: 1 F= -.70810319E+03 E0= -.70810319E+03  d E =-.211145E-21
    E0 / atoms = -708.10319 / 60 = -11.80172 eV
polymorph S655, state S655, 60 atoms: 1 F= -.70803839E+03 E0= -.70803839E+03  d E =-.997349E-22
    E0 / atoms = -708.03839 / 60 = -11.80064 eV
polymorph S938, state S938, 60 atoms: 1 F= -.70794328E+03 E0= -.70794328E+03  d E =-.124215E-62
    E0 / atoms = -707.94328 / 60 = -11.79905 eV
polymorph F3, state F3-193, 60 atoms: 1 F= -.70783806E+03 E0= -.70783806E+03  d E =-.815756E-51
    E0 / atoms = -707.83806 / 60 = -11.79730 eV
polymorph F2, state F2-1, 60 atoms: 1 F= -.70768163E+03 E0= -.70768163E+03  d E =-.152068E-17
    E0 / atoms = -707.68163 / 60 = -11.79469 eV
polymorph S315, state S315, 60 atoms: 1 F= -.70760213E+03 E0= -.70760213E+03  d E =-.795699E-13
    E0 / atoms = -707.60213 / 60 = -11.79337 eV
polymorph F2, state F2-35, 60 atoms: 1 F= -.70758839E+03 E0= -.70758839E+03  d E =-.154251E-24
    E0 / atoms = -707.58839 / 60 = -11.79314 eV
polymorph S315, state S336, 60 atoms: 1 F= -.70757170E+03 E0= -.70757170E+03  d E =-.146244E-28
    E0 / atoms = -707.57170 / 60 = -11.79286 eV
polymorph S290, state S290, 60 atoms: 1 F= -.70756508E+03 E0= -.70756508E+03  d E =-.164001E-43
    E0 / atoms = -707.56508 / 60 = -11.79275 eV
polymorph S290, state S380, 60 atoms: 1 F= -.70756558E+03 E0= -.70756558E+03  d E =-.122464E-42
    E0 / atoms = -707.56558 / 60 = -11.79276 eV
polymorph S315, state S292, 60 atoms: 1 F= -.70756118E+03 E0= -.70756118E+03  d E =-.212147E-21
    E0 / atoms = -707.56118 / 60 = -11.79269 eV
polymorph F3, state F3-389, 60 atoms: 1 F= -.70755872E+03 E0= -.70755872E+03  d E =-.907069E-47
    E0 / atoms = -707.55872 / 60 = -11.79265 eV
polymorph F2, state F2-455, 60 atoms: 1 F= -.70751349E+03 E0= -.70751349E+03  d E =-.314933E-16
    E0 / atoms = -707.51349 / 60 = -11.79189 eV
polymorph F1, state F1-SQS, 60 atoms: 1 F= -.70739257E+03 E0= -.70739257E+03  d E =-.185036E-67
    E0 / atoms = -707.39257 / 60 = -11.78988 eV
polymorph F2, state F2-901, 60 atoms: 1 F= -.70739045E+03 E0= -.70739045E+03  d E =-.970959E-17
    E0 / atoms = -707.39045 / 60 = -11.78984 eV
polymorph F4, state F4-1, 60 atoms: 1 F= -.70668109E+03 E0= -.70668109E+03  d E =-.755693E-57
    E0 / atoms = -706.68109 / 60 = -11.77802 eV
polymorph S1708, state S1708, 30 atoms: 1 F= -.35327272E+03 E0= -.35327272E+03  d E =-.315067E-29
    E0 / atoms = -353.27272 / 30 = -11.77576 eV
polymorph F4, state F4-232, 60 atoms: 1 F= -.70632733E+03 E0= -.70632733E+03  d E =-.114725E-30
    E0 / atoms = -706.32733 / 60 = -11.77212 eV
The same for the competing phases that are in no reaction up to 1200 K:
K2O8V3, 26 atoms: 1 F= -.28767542E+03 E0= -.28767542E+03  d E =-.164349E-23  mag=     1.9999
    E0 / atoms = -287.67542 / 26 = -11.06444 eV
Ag, 1 atom: 1 F= -.18764047E+02 E0= -.18763265E+02  d E =-.156288E-02
    E0 / atoms = -18.76327 / 1 = -18.76327 eV
O13Rb2V5, 40 atoms: 1 F= -.47474467E+03 E0= -.47474467E+03  d E =-.229387E-14  mag=     1.9998
    E0 / atoms = -474.74467 / 40 = -11.86862 eV
O2 (a lone molecule), 2 atoms: 1 F= -.11518331E+02 E0= -.11518331E+02  d E =-.467290E-29  mag=     2.0000
    E0 / atoms = -11.51833 / 2 = -5.75917 eV

VASP's OSZICAR for state F1-1:
       N       E                     dE             d eps       ncg     rms          rms(c)
DAV:   1    -0.710448080850E+03   -0.71045E+03   -0.10240E+01 11055   0.207E+01    0.434E+01
DAV:   2    -0.711301864741E+03   -0.85378E+00   -0.60751E+00 12000   0.296E+01    0.282E+01
DAV:   3    -0.712543558601E+03   -0.12417E+01   -0.81640E+00 11625   0.425E+01    0.224E+01
DAV:   4    -0.709169191228E+03    0.33744E+01   -0.15052E+00 11595   0.166E+01    0.414E+00
DAV:   5    -0.709069924901E+03    0.99266E-01   -0.28122E-01 11985   0.413E+00    0.141E+00
DAV:   6    -0.709051332931E+03    0.18592E-01   -0.94129E-02 12360   0.236E+00    0.114E+00
DAV:   7    -0.709053192908E+03   -0.18600E-02   -0.17809E-02 12480   0.796E-01    0.443E-01
DAV:   8    -0.709053196842E+03   -0.39333E-05   -0.50822E-03 12405   0.514E-01    0.111E+00
DAV:   9    -0.709053556467E+03   -0.35963E-03   -0.22585E-03 12405   0.404E-01    0.161E-01
DAV:  10    -0.709053306853E+03    0.24961E-03   -0.97892E-04 12465   0.288E-01    0.918E-02
DAV:  11    -0.709053358096E+03   -0.51242E-04   -0.56916E-04 12075   0.182E-01    0.251E-01
DAV:  12    -0.709053352504E+03    0.55911E-05   -0.19534E-04  9330   0.803E-02    0.185E-01
DAV:  13    -0.709053350129E+03    0.23758E-05   -0.91506E-05  6660   0.483E-02
   1 F= -.70905335E+03 E0= -.70905335E+03  d E =-.197221E-15

VASP's OUTCAR for state F1-1, positions and forces, with the atoms in the order O O O O O O O O O O O O O O O O O O O O O O O O O O O O O O O O O O O O K K K K V V V V V V V V V V V V Rb Rb Rb Rb Ag Ag Ag Ag:
 POSITION                                       TOTAL-FORCE (eV/Angst)
 -----------------------------------------------------------------------------------
     13.42346      0.09266      5.24785         0.005807     -0.010731     -0.001524
     10.67843      0.15074      7.18782        -0.002902     -0.005949      0.005282
      4.55811     -0.33798      9.03346         0.002417      0.019964     -0.004918
      2.93593     -0.15074      3.40300         0.002902      0.005949     -0.005282
      3.64962     -2.74267      4.15353        -0.006361     -0.000980      0.007244
      3.66402     -2.84914      8.19129         0.005537     -0.002350     -0.010051
      9.96474      2.74267      6.43729         0.006361      0.000980     -0.007244
      5.97748     -2.60369      5.84607        -0.008768     -0.003294      0.003401
      6.11008     -3.72476      3.24442         0.017908     -0.006857     -0.000217
      9.57163      1.77069      9.05300         0.006745     -0.012154      0.005930
      7.50428      3.72476      7.34639        -0.017908      0.006857      0.000217
      8.62672     -1.88550      5.08392        -0.005395      0.013192     -0.014735
      1.18076      0.15074      8.69840         0.002902     -0.005949     -0.005282
      1.94606      0.09266      0.04755        -0.005807     -0.010731      0.001524
     12.43360     -0.15074      1.89241        -0.002902      0.005949      0.005282
      7.30108     -0.33798      6.85276        -0.002417      0.019964      0.004918
      8.19517     -2.84914      7.69492        -0.005537     -0.002350      0.010051
     11.71990     -2.74267      1.14188         0.006361     -0.000980     -0.007244
      5.88171     -2.60369     10.04015         0.008768     -0.003294     -0.003401
      1.89445      2.74267      9.44893        -0.006361      0.000980      0.007244
      2.28756      1.77069      6.83322        -0.006745     -0.012154     -0.005930
      9.25945     -3.72476      2.05099        -0.017908     -0.006857      0.000217
      6.74281     -1.88550      0.21149         0.005395      0.013192      0.014735
      4.35491      3.72476      8.53983         0.017908      0.006857     -0.000217
      9.05625      0.33798      1.55736        -0.002417     -0.019964      0.004918
      6.31328      0.33798      3.73805         0.002417     -0.019964     -0.004918
      0.19089     -0.09266      5.34296        -0.005807      0.010731      0.001524
     11.66830     -0.09266     10.54326         0.005807      0.010731     -0.001524
      7.73264      2.60369      0.55066        -0.008768      0.003294      0.003401
      7.63688      2.60369      4.74475         0.008768      0.003294     -0.003401
      5.41919      2.84914      2.89589         0.005537      0.002350     -0.010051
      9.95034      2.84914      2.39952        -0.005537      0.002350      0.010051
      6.87155      1.88550     10.37932        -0.005395     -0.013192     -0.014735
      4.98764      1.88550      5.50689         0.005395     -0.013192      0.014735
     11.32680     -1.77069      3.75759         0.006745      0.012154      0.005930
      4.04273     -1.77069      1.53782        -0.006745      0.012154     -0.005930
      5.92960     -4.58800      7.94311         0.000000      0.003192     -0.000000
      5.92960      1.67916      7.94311         0.000000     -0.000147     -0.000000
      7.68476     -1.67916      2.64770         0.000000      0.000147     -0.000000
      7.68476      4.58800      2.64770         0.000000     -0.003192     -0.000000
      5.16837     -3.60177      4.58755        -0.006578      0.016627     -0.007281
     10.59605      1.68943      7.75715        -0.013279      0.016924     -0.006827
      4.30980     -1.86799      9.55858        -0.009730     -0.014965     -0.004860
      3.01830     -1.68943      2.83367         0.013279     -0.016924      0.006827
      1.26314      1.68943      8.12907         0.013279      0.016924      0.006827
     10.20116     -3.60177      0.70786         0.006578      0.016627      0.007281
     12.35122     -1.68943      2.46174        -0.013279     -0.016924     -0.006827
      7.54939     -1.86799      6.32764         0.009730     -0.014965      0.004860
      9.30456      1.86799      1.03223         0.009730      0.014965      0.004860
      6.06497      1.86799      4.26317        -0.009730      0.014965     -0.004860
      8.44599      3.60177      6.00326         0.006578     -0.016627      0.007281
      3.41320      3.60177      9.88295        -0.006578     -0.016627     -0.007281
      9.84918      0.57185      4.40045        -0.001977      0.004767     -0.001206
      3.76517     -0.57185      6.19036         0.001977     -0.004767      0.001206
      8.09402     -0.57185      9.69586        -0.001977     -0.004767     -0.001206
      5.52034      0.57185      0.89496         0.001977      0.004767      0.001206
     12.05561     -1.51993      6.18087         0.003669     -0.008492      0.003867
      1.55875      1.51993      4.40994        -0.003669      0.008492     -0.003867
     -0.19642     -1.51993      9.70535        -0.003669     -0.008492     -0.003867
     13.81078      1.51993      0.88547         0.003669      0.008492      0.003867
 -----------------------------------------------------------------------------------
    total drift:                                0.000000     -0.000000     -0.000000
